# Searches of neighbouring compositions: Zn3Ga8Co

DFT here is VASP in r²SCAN+rVV10. “The potential” is a learned interatomic potential.

Zn2Ga4Co, as DFT relaxed it:
Ccce (origin choice 1); a 6.107, b 11.180, c 6.102, α 90.0, β 90.0, γ 90.0
Zn 8f 0.000 0.785 0.000
Ga 16i 0.344 0.590 0.345
Co 4a 0.500 0.000 0.500
Zn has 7 neighbours at 2.41–2.70 Å; Ga has 9 neighbours at 2.51–2.77 Å; Co has 10 neighbours at 2.41–2.52 Å.

The relaxation of Zn2Ga4Co on the coarser k-mesh, printed by the script:
step   energy/eV  volume/Å³  force/(eV/Å)  pressure/GPa  cycles
   1  -150.78304    214.003        0.1552        -3.113      56
   2   -150.8599    208.096        0.0404         0.279      26
   3  -150.86274    208.112        0.0052          0.05      30
   4  -150.86256    208.112        0.0071         0.044      28
   5  -150.86312    208.299        0.0047         0.022      18

VASP's OSZICAR for Zn2Ga4Co, on the final 6×6×6 k-mesh:
       N       E                     dE             d eps       ncg     rms          rms(c)
DAV:   1    -0.154504933047E+03   -0.15450E+03   -0.13419E+01 22830   0.646E+01    0.195E+01
DAV:   2    -0.190828583464E+03   -0.36324E+02   -0.10073E+02 22395   0.275E+02    0.710E+01
DAV:   3    -0.149622983582E+03    0.41206E+02   -0.10109E+02 23025   0.107E+02    0.342E+00
DAV:   4    -0.150850094167E+03   -0.12271E+01   -0.47580E+00 20850   0.924E+00    0.366E+00
DAV:   5    -0.150838755120E+03    0.11339E-01   -0.43476E-01 24615   0.559E+00    0.472E+00
DAV:   6    -0.150858051204E+03   -0.19296E-01   -0.12601E-01 23610   0.251E+00    0.697E+00
DAV:   7    -0.150832424945E+03    0.25626E-01   -0.13723E-01 23085   0.196E+00    0.336E+00
DAV:   8    -0.150842007601E+03   -0.95827E-02   -0.88827E-02 24750   0.117E+00    0.352E+00
DAV:   9    -0.150846499325E+03   -0.44917E-02   -0.43629E-02 23160   0.633E-01    0.436E+00
DAV:  10    -0.150846711093E+03   -0.21177E-03   -0.13712E-02 24660   0.495E-01    0.592E+00
DAV:  11    -0.150849939711E+03   -0.32286E-02   -0.26538E-02 24780   0.362E-01    0.425E+00
DAV:  12    -0.150850342546E+03   -0.40283E-03   -0.10510E-02 22155   0.394E-01    0.363E+00
DAV:  13    -0.150848924356E+03    0.14182E-02   -0.47395E-03 22560   0.247E-01    0.241E+00
DAV:  14    -0.150847395301E+03    0.15291E-02   -0.15346E-03 23880   0.187E-01    0.788E-01
DAV:  15    -0.150846405318E+03    0.98998E-03   -0.26699E-03 24405   0.242E-01    0.193E+00
DAV:  16    -0.150846603362E+03   -0.19804E-03   -0.87247E-04 22260   0.172E-01    0.464E-01
DAV:  17    -0.150847369667E+03   -0.76630E-03   -0.11256E-03 24015   0.720E-02    0.885E-01
DAV:  18    -0.150846713309E+03    0.65636E-03   -0.23887E-04 17085   0.829E-02    0.366E-02
DAV:  19    -0.150846491406E+03    0.22190E-03   -0.17792E-04 17580   0.606E-02    0.539E-01
DAV:  20    -0.150846543187E+03   -0.51782E-04   -0.39376E-05 16725   0.426E-02    0.424E-01
DAV:  21    -0.150846734855E+03   -0.19167E-03   -0.22916E-05 15315   0.365E-02    0.351E-02
DAV:  22    -0.150846763610E+03   -0.28754E-04   -0.24515E-05 17430   0.297E-02    0.448E-02
DAV:  23    -0.150846738727E+03    0.24883E-04   -0.42215E-06 11835   0.202E-02    0.614E-03
DAV:  24    -0.150846733409E+03    0.53184E-05   -0.11101E-06 10455   0.174E-02    0.149E-03
DAV:  25    -0.150846744036E+03   -0.10627E-04   -0.67069E-07 10455   0.132E-02    0.182E-02
DAV:  26    -0.150846732381E+03    0.11655E-04   -0.47726E-07 10440   0.125E-02    0.138E-03
DAV:  27    -0.150846731376E+03    0.10052E-05   -0.35433E-07 10485   0.103E-02
   1 F= -.15084673E+03 E0= -.15083559E+03  d E =-.222894E-01

Zn, as DFT relaxed it:
P63/mmc; a 2.604, b 2.604, c 4.843, α 90.0, β 90.0, γ 120.0
Zn 2c 0.333 0.667 0.250
Zn has 12 neighbours at 2.60–2.85 Å.

The relaxation of Zn on the coarser k-mesh, printed by the script:
step  energy/eV  volume/Å³  force/(eV/Å)  pressure/GPa  cycles
   1  -17.00328     28.966             0        -1.543       7
   2  -17.00461     28.389             0        -0.042      10
   3  -17.00319     28.182             0         1.445      11
   4  -17.00615     28.435             0         0.099      10

VASP's OSZICAR for Zn, on the final 15×15×7 k-mesh:
       N       E                     dE             d eps       ncg     rms          rms(c)
DAV:   1    -0.170646590798E+02   -0.17065E+02   -0.71358E-01 10224   0.214E+01    0.147E+00
DAV:   2    -0.169965380678E+02    0.68121E-01   -0.40969E-01  9984   0.193E+01    0.206E-01
DAV:   3    -0.169961151531E+02    0.42291E-03   -0.14013E-02  9248   0.351E+00    0.881E-02
DAV:   4    -0.169959216898E+02    0.19346E-03   -0.81515E-04 11712   0.557E-01    0.245E-02
DAV:   5    -0.169959323335E+02   -0.10644E-04   -0.93482E-05  8352   0.289E-01    0.388E-03
DAV:   6    -0.169959486733E+02   -0.16340E-04   -0.24525E-06 10624   0.239E-02    0.349E-04
DAV:   7    -0.169959488236E+02   -0.15032E-06   -0.70938E-08  5088   0.764E-03
   1 F= -.16995949E+02 E0= -.16995487E+02  d E =-.923947E-03

The lowest states of the two searches for Zn2Ga6Co, in the potential:
group  atoms  Å³/atom  meV/atom
P1        36    16.26       0.0
Cm        18    16.27       2.0
P1        36    16.25       2.0
P1        18    16.29       2.5
P1        36    16.27       4.9
P1        18    16.30       5.0
P21       18    16.41       7.6
P1        18    16.40      11.2
P1        18    16.40      11.4
P1        18    16.39      12.0
P1        18    16.39      13.0
P1        18    16.41      13.0

The lowest of them:
P1; a 6.333, b 8.640, c 12.325, α 70.2, β 75.4, γ 68.9
Zn 0.009 0.039 0.537
Zn 0.697 0.686 0.898
Zn 0.880 0.878 0.964
Zn 0.011 0.821 0.753
Zn 0.016 0.540 0.034
Zn 0.698 0.189 0.393
Zn 0.883 0.381 0.455
Zn 0.014 0.323 0.250
Ga 0.539 0.142 0.865
Ga 0.284 0.920 0.846
Ga 0.934 0.156 0.717
Ga 0.532 0.369 0.637
Ga 0.963 0.496 0.642
Ga 0.605 0.993 0.664
Ga 0.228 0.710 0.569
Ga 0.147 0.484 0.824
Ga 0.509 0.668 0.731
Ga 0.282 0.230 0.537
Ga 0.971 0.210 0.924
Ga 0.484 0.442 0.940
Ga 0.528 0.638 0.363
Ga 0.319 0.434 0.319
Ga 0.931 0.651 0.219
Ga 0.536 0.862 0.140
Ga 0.963 0.990 0.144
Ga 0.689 0.373 0.124
Ga 0.234 0.204 0.069
Ga 0.143 0.983 0.332
Ga 0.482 0.132 0.250
Ga 0.320 0.696 0.058
Ga 0.955 0.715 0.425
Ga 0.505 0.931 0.469
Co 0.639 0.622 0.540
Co 0.243 0.235 0.745
Co 0.642 0.134 0.044
Co 0.224 0.747 0.249
Zn has 7 to 10 neighbours at 2.49–3.16 Å; Ga has 4 to 12 neighbours at 2.36–3.21 Å; Co has 8 or 9 neighbours at 2.36–2.72 Å.

The lowest states of the two searches for Zn3Ga7Co, in the potential:
group  atoms  Å³/atom  meV/atom
P1        22    16.28       0.0
P1        22    16.31       1.4
P1        22    16.33       2.0
P1        22    16.32       3.1
P1        22    16.34       4.1
P1        22    16.34       4.2
P1        22    16.25       6.9
P1        22    16.25       7.0
P1        22    16.27       7.8
P1        22    16.25       8.1
P1        22    16.31       8.5
P1        22    16.29       8.6

The lowest of them:
P1; a 6.628, b 7.989, c 8.364, α 62.8, β 71.5, γ 67.5
Zn 0.806 0.599 0.079
Zn 0.136 0.022 0.156
Zn 0.493 0.415 0.175
Zn 0.914 0.098 0.622
Zn 0.287 0.362 0.496
Zn 0.432 0.806 0.978
Ga 0.000 0.689 0.330
Ga 0.876 0.434 0.668
Ga 0.032 0.836 0.967
Ga 0.652 0.456 0.429
Ga 0.248 0.734 0.514
Ga 0.734 0.047 0.367
Ga 0.351 0.977 0.614
Ga 0.444 0.542 0.839
Ga 0.501 0.164 0.787
Ga 0.552 0.894 0.208
Ga 0.824 0.769 0.716
Ga 0.101 0.286 0.280
Ga 0.118 0.400 0.907
Ga 0.746 0.182 0.996
Co 0.135 0.139 0.815
Co 0.619 0.731 0.525
Zn has 8 to 10 neighbours at 2.51–2.99 Å; Ga has 4 to 10 neighbours at 2.33–3.19 Å; Co has 9 or 10 neighbours at 2.33–2.68 Å.

The lowest states of the two searches for Zn2Ga5Co, in the potential:
group  atoms  Å³/atom  meV/atom
P1        16    15.93       0.0
P1        16    15.97       1.2
C2        16    16.06       2.9
P1        32    16.00       3.1
P1        16    16.02       3.5
P1        32    15.99       4.5
P1        32    16.00      15.1
P1        32    16.01      16.0
P1        32    16.03      16.3
P1        32    16.01      16.5
P1        32    16.02      16.5
P1        32    15.99      17.1

The lowest of them:
P1; a 6.377, b 6.425, c 7.550, α 107.0, β 105.3, γ 109.8
Zn 0.535 0.768 0.095
Zn 0.070 0.952 0.590
Zn 0.259 0.839 0.297
Zn 0.993 0.052 0.248
Ga 0.646 0.093 0.939
Ga 0.190 0.923 0.940
Ga 0.153 0.549 0.471
Ga 0.821 0.570 0.958
Ga 0.641 0.798 0.637
Ga 0.133 0.433 0.778
Ga 0.439 0.310 0.602
Ga 0.641 0.455 0.282
Ga 0.135 0.361 0.102
Ga 0.722 0.110 0.456
Co 0.417 0.321 0.942
Co 0.851 0.551 0.619
Zn has 9 or 10 neighbours at 2.50–2.96 Å; Ga has 2 to 10 neighbours at 2.31–2.92 Å; Co has 9 neighbours at 2.31–2.69 Å.

The lowest states of the two searches for Zn2Ga7Co, in the potential:
group  atoms  Å³/atom  meV/atom
P-1       20    16.38       0.0
P1        20    16.37       0.3
P1        20    16.51       0.8
P1        20    16.44       1.1
P1        20    16.44       1.3
P1        20    16.51       1.5
P1        20    16.38       1.8
P1        20    16.42       1.8
P1        20    16.55       1.8
P1        20    16.38       2.1
P1        20    16.44       2.2
P1        20    16.42       2.5

The lowest of them:
P-1; a 6.371, b 6.991, c 8.116, α 86.6, β 69.0, γ 76.2
Zn 2i 0.424 0.262 0.760
Zn 2i 0.824 0.402 0.585
Ga 2i 0.229 0.204 0.321
Ga 1f 0.500 0.000 0.500
Ga 2i 0.001 0.513 0.184
Ga 2i 0.615 0.378 0.354
Ga 2i 0.041 0.168 0.040
Ga 2i 0.363 0.668 0.023
Ga 1d 0.500 0.000 0.000
Ga 2i 0.968 0.938 0.335
Co 2i 0.663 0.077 0.202
Zn has 8 or 9 neighbours at 2.53–3.03 Å; Ga has 6 to 9 neighbours at 2.35–3.15 Å; Co has 9 neighbours at 2.35–2.56 Å.

The lowest states of the two searches for ZnGa3Co, in the potential:
group  atoms  Å³/atom  meV/atom
P1        20    15.53       0.0
P1        20    15.54       0.7
P1        20    15.56       1.2
P1        20    15.48       1.7
P1        20    15.42       2.2
P1        20    15.51       3.1
P2/m      10    14.88       3.1
Pm        20    14.86       6.9
P1        30    14.92       7.9
P1        30    14.92       8.2
P1        30    14.92       8.5
Pm        30    14.92       8.7

The lowest of them:
P1; a 6.277, b 6.532, c 8.647, α 111.4, β 108.2, γ 90.5
Zn 0.601 0.585 0.235
Zn 0.226 0.752 0.095
Zn 0.323 0.150 0.372
Zn 0.954 0.363 0.315
Ga 0.963 0.875 0.312
Ga 0.592 0.054 0.183
Ga 0.661 0.667 0.940
Ga 0.306 0.664 0.417
Ga 0.250 0.529 0.671
Ga 0.980 0.862 0.819
Ga 0.216 0.265 0.092
Ga 0.690 0.484 0.528
Ga 0.961 0.375 0.809
Ga 0.672 0.204 0.944
Ga 0.254 0.065 0.675
Ga 0.682 0.966 0.539
Co 0.922 0.006 0.088
Co 0.986 0.733 0.531
Co 0.352 0.417 0.923
Co 0.569 0.308 0.688
Zn has 8 or 9 neighbours at 2.40–2.81 Å; Ga has 2 to 8 neighbours at 2.31–2.85 Å; Co has 9 neighbours at 2.31–2.77 Å.

The lowest states of the two searches for Zn2Ga4Co, in the potential:
group  atoms  Å³/atom  meV/atom
Ccce      14    15.29       0.0
P1        28    15.32       5.4
P1        28    15.32       5.7
P1        14    15.34       6.7
P1        14    15.34       6.7
P1        28    15.34       7.6
P1        28    15.34       8.0
P-1       14    15.38       8.3
P1        28    15.35       8.6
P1        28    15.37       9.4
P1        14    15.35       9.9
P1        28    15.35      10.0

The lowest of them:
Ccce (origin choice 1); a 6.151, b 11.357, c 6.127, α 90.0, β 90.0, γ 90.0
Zn 8f 0.000 0.784 0.000
Ga 16i 0.342 0.591 0.343
Co 4a 0.500 0.000 0.500
Zn has 7 neighbours at 2.46–2.72 Å; Ga has 9 neighbours at 2.53–2.83 Å; Co has 10 neighbours at 2.46–2.53 Å.
